# A search for the first decomposition for F1-1: Rb3Li2Tl2Ag2Sb9O27

Its self-consistent runs, the preliminary ones and those for corrections included. Energies and band edges depend on the cutoff and k-points, and different programs and functionals share no zero
| Program | Functional | Cutoff (eV) | Cell | Å³/atom | k-points | Energy (eV) | Pressure (GPa) | Largest force (eV/Å) |
| --- | --- | --- | --- | --- | --- | --- | --- | --- |
| VASP | r2scan+rvv10 (spin) | 500 | Li4Sb4O12 | 10.848 | 10 | −224.69783 |  | 0.0241 |
| VASP | r2scan+rvv10 | 600 | Li4Sb4O12 | 10.734 | 8 | −224.71576 | 0.009 | 0.0071 |
| VASP | r2scan+rvv10 | 600 | Li4Sb4O12 | 10.734 | 24 | −224.71937 | 0.138 | 0.0096 |
| VASP | r2scan+rvv10 (spin) | 500 | Rb2Sb2O6 | 16.749 | 8 | −134.83339 |  | 0.0420 |
| VASP | r2scan+rvv10 | 600 | Rb2Sb2O6 | 16.376 | 5 | −134.85540 | 0.080 | 0.0120 |
| VASP | r2scan+rvv10 | 600 | Rb2Sb2O6 | 16.376 | 35 | −134.85615 | 0.088 | 0.0104 |
| VASP | r2scan+rvv10 (spin) | 500 | Rb4Sb8O22 | 15.872 | 6 | −451.38309 |  | 0.0727 |
| VASP | r2scan+rvv10 | 600 | Rb4Sb8O22 | 15.664 | 4 | −451.41830 | 0.104 | 0.0286 |
| VASP | r2scan+rvv10 | 600 | Rb4Sb8O22 | 15.664 | 17 | −451.42134 | 0.107 | 0.0163 |
| VASP | r2scan+rvv10 (spin) | 500 | Tl4Sb4O16 | 12.644 | 8 | −435.24542 |  | 0.0970 |
| VASP | r2scan+rvv10 | 600 | Tl4Sb4O16 | 12.521 | 8 | −435.26666 | 0.024 | 0.0085 |
| VASP | r2scan+rvv10 | 600 | Tl4Sb4O16 | 12.521 | 25 | −435.28038 | 0.013 | 0.0082 |
| VASP | r2scan+rvv10 (spin) | 500 | Tl2Sb2O6 | 18.069 | 8 | −204.62091 |  | 0.0564 |
| VASP | r2scan+rvv10 | 600 | Tl2Sb2O6 | 17.316 | 5 | −204.64824 | 0.068 | 0.0053 |
| VASP | r2scan+rvv10 | 600 | Tl2Sb2O6 | 17.316 | 35 | −204.64903 | 0.048 | 0.0064 |
| VASP | r2scan+rvv10 (spin) | 500 | Sb4O8 | 12.907 | 13 | −166.10136 |  | 0.0462 |
| VASP | r2scan+rvv10 | 600 | Sb4O8 | 12.703 | 12 | −166.12634 | 0.122 | 0.0137 |
| VASP | r2scan+rvv10 | 600 | Sb4O8 | 12.703 | 42 | −166.12334 | 0.084 | 0.0152 |
| VASP | r2scan+rvv10 (spin) | 500 | Rb4Sb12O20 | 20.627 | 5 | −538.61353 |  | 0.1214 |
| VASP | r2scan+rvv10 | 600 | Rb4Sb12O20 | 18.978 | 4 | −538.88972 | 0.006 | 0.0117 |
| VASP | r2scan+rvv10 | 600 | Rb4Sb12O20 | 18.978 | 17 | −538.88646 | −0.058 | 0.0124 |
| VASP | r2scan+rvv10 (spin) | 500 | Rb2Sb10O16 | 18.778 | 7 | −419.49709 |  | 0.1413 |
| VASP | r2scan+rvv10 | 600 | Rb2Sb10O16 | 17.804 | 6 | −419.66065 | −0.020 | 0.0277 |
| VASP | r2scan+rvv10 | 600 | Rb2Sb10O16 | 17.804 | 26 | −419.65487 | 0.017 | 0.0265 |
